# Self-consistent phonons for F3-1: Lu6GeAu

Its self-consistent runs, the preliminary ones and those for corrections included. Energies and band edges depend on the cutoff and k-points, and different programs and functionals share no zero
| Program | Functional | Cutoff (eV) | Cell | Å³/atom | k-points | Energy (eV) | Pressure (GPa) | Largest force (eV/Å) |
| --- | --- | --- | --- | --- | --- | --- | --- | --- |
| Our DFT code | r2scan+rvv10 | 500 | Lu12Au2Ge2 | 25.253 | 12 | −211822.79610 | −0.570 | 0.0593 |
| Our DFT code | r2scan+rvv10 | 500 | Lu12Au2Ge2 | 25.044 | 35 | −211822.80423 | −0.005 | 0.0049 |
| Our DFT code | r2scan+rvv10 | 500 | Lu12Au2Ge2 | 25.044 | 69 | −211822.80527 | −0.004 | 0.0094 |
| Our DFT code | r2scan+rvv10 | 500 | Lu12Au2Ge2 | 25.044 | 48 | −211822.80236 | 0.010 | 0.0135 |
| Our DFT code | r2scan+rvv10 | 500 | Lu36Au6Ge6 | 25.314 | 16 | −635465.89874 | −0.087 | 1.6239 |
| Our DFT code | r2scan+rvv10 | 500 | Lu36Au6Ge6 | 25.314 | 16 | −635466.62360 | −0.354 | 1.0229 |
| Our DFT code | r2scan+rvv10 | 500 | Lu36Au6Ge6 | 25.314 | 16 | −635466.23401 | −0.211 | 1.3902 |
| Our DFT code | r2scan+rvv10 | 500 | Lu36Au6Ge6 | 25.314 | 16 | −635466.51279 | −0.363 | 1.5581 |
| Our DFT code | r2scan+rvv10 | 500 | Lu36Au6Ge6 | 25.314 | 16 | −635466.16811 | −0.136 | 1.6574 |
| Our DFT code | r2scan+rvv10 | 500 | Lu36Au6Ge6 | 25.314 | 16 | −635466.42922 | −0.238 | 1.2156 |
| Our DFT code | r2scan+rvv10 | 500 | Lu36Au6Ge6 | 25.314 | 16 | −635465.92522 | −0.084 | 2.0883 |
| Our DFT code | r2scan+rvv10 | 500 | Lu36Au6Ge6 | 25.314 | 16 | −635466.54228 | −0.289 | 1.2395 |
| Our DFT code | r2scan+rvv10 | 500 | Lu36Au6Ge6 | 25.314 | 16 | −635466.57720 | −0.310 | 1.1308 |
| Our DFT code | r2scan+rvv10 | 500 | Lu36Au6Ge6 | 25.314 | 16 | −635466.87758 | −0.279 | 1.0878 |
| Our DFT code | r2scan+rvv10 | 500 | Lu36Au6Ge6 | 25.314 | 16 | −635466.54093 | −0.252 | 1.0499 |
| Our DFT code | r2scan+rvv10 | 500 | Lu36Au6Ge6 | 25.314 | 16 | −635465.89091 | 0.102 | 1.7992 |
| Our DFT code | r2scan+rvv10 | 500 | Lu36Au6Ge6 | 25.314 | 16 | −635466.43792 | −0.050 | 1.2941 |
| Our DFT code | r2scan+rvv10 | 500 | Lu36Au6Ge6 | 25.314 | 16 | −635466.22264 | 0.022 | 1.8509 |
